# Adsorption by DFT for S1: MgTiH2N

Its self-consistent runs, the preliminary ones and those for corrections included. Energies and band edges depend on the cutoff and k-points, and different programs and functionals share no zero. A gap that is reported also takes in k-points off these meshes
| Program | Functional | Cutoff (eV) | Cell | Å³/atom | k-points | Energy (eV) | Band edges on its mesh (eV) | Pressure (GPa) | Largest force (eV/Å) |
| --- | --- | --- | --- | --- | --- | --- | --- | --- | --- |
| Our DFT code | r2scan+rvv10 | 500 | Mg12Ti12N12H24 | 8.869 | 8 | −58207.19322 |  | 0.242 | 0.0655 |
| Our DFT code | r2scan+rvv10 | 500 | Mg12Ti12N12H24 | 8.890 | 31 | −58207.18619 |  | 0.001 | 0.0009 |
| Our DFT code | r2scan+rvv10 | 500 | Mg12Ti12N12H24 | 8.890 | 61 | −58207.18617 |  | 0.001 | 0.0010 |
| Our DFT code | r2scan+rvv10 | 500 | H24Mg12N12Ti12 | 13.982 | 25 | −58206.47691 |  | 0.015 | 0.3558 |
| Our DFT code | r2scan+rvv10 | 500 | H24Mg12N12Ti12O1 | 13.753 | 10 | −58773.07757 |  | 0.013 | 0.5053 |
| Our DFT code | r2scan+rvv10 | 500 | H24Mg12N12Ti12 | 13.982 | 10 | −58206.42774 |  | 0.029 | 0.3667 |
| Our DFT code | r2scan+rvv10 | 500 | H24Mg12N12Ti12O1 | 13.753 | 13 | −58773.13701 |  | 0.145 | 0.5264 |
| Our DFT code | r2scan+rvv10 | 500 | H24Mg12N12Ti12 | 13.982 | 13 | −58206.46966 |  | 0.017 | 0.3620 |
| Our DFT code | r2scan+rvv10 | 500 | H24Mg12N12Ti12O1 | 13.753 | 10 | −58776.55186 |  | 0.118 | 0.3821 |
| Our DFT code | r2scan+rvv10 | 500 | H24Mg12N12Ti12O1 | 13.753 | 13 | −58776.59664 |  | 0.116 | 0.3505 |
| Our DFT code | r2scan+rvv10 | 500 | H24Mg12N12Ti12 | 13.982 | 13 | −58206.46966 |  | 0.017 | 0.3621 |
| Our DFT code | r2scan+rvv10 | 500 | H24Mg12N12Ti12O1 | 13.753 | 34 | −58773.13261 |  | 0.143 | 0.5207 |
| Our DFT code | r2scan+rvv10 | 500 | H24Mg12N12Ti12 | 13.982 | 34 | −58206.47848 |  | 0.014 | 0.3578 |
| Our DFT code | r2scan+rvv10 | 500 | H24Mg12N12Ti12 | 13.982 | 13 | −58206.46978 |  | 0.022 | 0.3620 |
| Our DFT code | r2scan+rvv10 | 500 | H25Mg12N12Ti12O1 | 13.531 | 10 | −58790.85431 |  | −0.344 | 0.3945 |
| Our DFT code | r2scan+rvv10 | 500 | H25Mg12N12Ti12O1 | 13.531 | 10 | −58790.64491 |  | −0.505 | 0.4408 |
| Our DFT code | r2scan+rvv10 | 500 | H25Mg12N12Ti12O1 | 13.531 | 10 | −58790.61108 |  | 0.078 | 0.4581 |
| Our DFT code | r2scan+rvv10 | 500 | H25Mg12N12Ti12O1 | 13.531 | 13 | −58790.97778 |  | −0.050 | 0.3646 |
| Our DFT code | r2scan+rvv10 | 500 | H25Mg12N12Ti12O1 | 13.531 | 13 | −58790.72873 |  | −0.522 | 0.3646 |
| Our DFT code | r2scan+rvv10 | 500 | H25Mg12N12Ti12O1 | 13.531 | 34 | −58790.98255 |  | −0.051 | 0.3617 |
| Our DFT code | r2scan+rvv10 | 500 | H24Mg12N12Ti12 | 13.982 | 13 | −58206.46947 |  | 0.013 | 0.3620 |
| Our DFT code | r2scan+rvv10 | 500 | O1H2 | 650.000 | 1 | −599.93116 | −7.5160 −0.2824 | 0.000 | 0.0190 |
| Our DFT code | r2scan+rvv10 | 500 | H2 | 975.000 | 1 | −31.80144 | −10.7585 0.1427 | 0.000 | 0.0074 |
